# Ordering by a cluster expansion and Monte Carlo: LiScAlPbBr9

DFT here is VASP in r²SCAN+rVV10.

## The cells

The lattice of LiScAlPbBr9 (F1), in its primitive cell (Å, degrees and fractional coordinates), with the shared sites' fillings Li 0.5, Pb 0.5
P1; a 6.897, b 7.345, c 16.320, α 83.7, β 78.6, γ 88.0
Li/Pb 0.472 0.923 0.559
Li/Pb 0.788 0.997 0.999
Al 0.626 0.246 0.382
Al 0.948 0.770 0.605
Sc 0.343 0.172 0.885
Sc 0.236 0.827 0.108
Br 0.491 0.325 0.265
Br 0.257 0.150 0.738
Br 0.321 0.850 0.251
Br 0.679 0.989 0.841
Br 0.405 0.162 0.044
Br 0.379 0.270 0.500
Br 0.715 0.938 0.395
Br 0.998 0.338 0.931
Br 0.885 0.426 0.382
Br 0.522 0.477 0.845
Br 0.054 0.524 0.140
Br 0.683 0.591 0.602
Br 0.581 0.663 0.057
Br 0.837 0.070 0.605
Br 0.193 0.757 0.488
Br 0.173 0.843 0.945
Br 0.902 0.013 0.152
Br 0.082 0.676 0.721
Li/Pb 0.692 0.667 0.214
Li/Pb 0.875 0.320 0.784

The last line of VASP's OSZICAR on the fine mesh, in eV for the primitive cell
F1-1, 52 atoms: 1 F= -.86792650E+03 E0= -.86792650E+03  d E =-.105188E-27
O2, 52 atoms: 1 F= -.86754082E+03 E0= -.86754082E+03  d E =-.504818E-20
O3, 26 atoms: 1 F= -.43358775E+03 E0= -.43358775E+03  d E =-.168656E-29
F1-SQS, 52 atoms: 1 F= -.86714821E+03 E0= -.86714821E+03  d E =-.654612-127
O5, 52 atoms: 1 F= -.86710158E+03 E0= -.86710158E+03  d E =-.232364-110
O6, 26 atoms: 1 F= -.43334426E+03 E0= -.43334426E+03  d E =-.561250E-25
O7, 52 atoms: 1 F= -.86660155E+03 E0= -.86660155E+03  d E =-.202096E-55
O8, 26 atoms: 1 F= -.43324047E+03 E0= -.43324047E+03  d E =-.117668E-19
O9, 26 atoms: 1 F= -.43317032E+03 E0= -.43317032E+03  d E =-.106603E-16
O10, 26 atoms: 1 F= -.43313051E+03 E0= -.43313051E+03  d E =-.491723-116

Orderings in DFT, in meV per atom from the lowest. Those without an earlier name are named O with their rank
| Ordering | Atoms | Space group | Volume (Å³/atom) | Gap in r²SCAN+rVV10 (eV) | DFT | Predicted with it left out |
| --- | --- | --- | --- | --- | --- | --- |
| F1-1 | 52 | P1 | 31.01 | 3.455 | 0.00 | 1.28 |
| O2 | 52 | P1 | 30.99 | 3.430 | 7.42 | 7.23 |
| O3 | 26 | P1 | 30.94 | 3.376 | 14.44 | 14.79 |
| F1-SQS | 52 | P1 | 31.10 | 3.362 | 14.97 | 15.24 |
| O5 | 52 | P1 | 31.31 | 3.237 | 15.86 | 14.74 |
| O6 | 26 | P1 | 31.72 | 3.156 | 23.81 | 22.32 |
| O7 | 52 | P1 | 31.40 | 2.785 | 25.48 | 25.78 |
| O8 | 26 | P1 | 32.00 | 3.011 | 27.80 | 28.17 |
| O9 | 26 | P1 | 31.51 | 3.214 | 30.50 | 30.23 |
| O10 | 26 | P1 | 31.20 | 2.898 | 32.03 | 33.23 |

## The lowest new orderings as DFT relaxed them

O3: a 6.848, b 7.401, c 16.307, α 84.1, β 78.1, γ 88.1
Pb 0.418 0.934 0.596
Li 0.813 0.005 0.989
Al 0.610 0.237 0.379
Al 0.932 0.752 0.604
Sc 0.363 0.173 0.886
Sc 0.252 0.836 0.098
Br 0.478 0.316 0.262
Br 0.255 0.159 0.736
Br 0.297 0.855 0.251
Br 0.697 0.986 0.844
Br 0.437 0.159 0.043
Br 0.356 0.284 0.496
Br 0.694 0.931 0.398
Br 0.012 0.326 0.935
Br 0.876 0.417 0.378
Br 0.547 0.471 0.839
Br 0.084 0.524 0.134
Br 0.667 0.573 0.602
Br 0.609 0.677 0.056
Br 0.826 0.056 0.610
Br 0.173 0.760 0.482
Br 0.181 0.845 0.941
Br 0.910 0.023 0.141
Br 0.086 0.664 0.715
Pb 0.708 0.684 0.223
Li 0.875 0.291 0.807
Energy 14.44 meV per atom.

O6: a 6.951, b 7.376, c 16.536, α 82.5, β 78.9, γ 88.7
Li 0.517 0.874 0.548
Pb 0.799 0.994 0.979
Al 0.612 0.216 0.388
Al 0.951 0.754 0.606
Sc 0.344 0.207 0.873
Sc 0.239 0.838 0.108
Br 0.471 0.310 0.272
Br 0.219 0.180 0.742
Br 0.293 0.850 0.256
Br 0.675 0.036 0.819
Br 0.414 0.169 0.043
Br 0.381 0.212 0.507
Br 0.734 0.919 0.386
Br 0.999 0.352 0.936
Br 0.868 0.415 0.380
Br 0.530 0.504 0.846
Br 0.054 0.531 0.139
Br 0.691 0.567 0.601
Br 0.570 0.653 0.073
Br 0.830 0.048 0.592
Br 0.215 0.718 0.501
Br 0.208 0.850 0.943
Br 0.906 0.024 0.148
Br 0.057 0.684 0.731
Pb 0.694 0.670 0.242
Li 0.884 0.364 0.787
Energy 23.81 meV per atom.

O8: a 6.996, b 7.422, c 16.509, α 80.7, β 79.5, γ 88.1
Li 0.500 0.915 0.520
Pb 0.773 0.993 0.018
Al 0.623 0.265 0.380
Al 0.957 0.813 0.606
Sc 0.329 0.165 0.887
Sc 0.237 0.779 0.120
Br 0.498 0.299 0.258
Br 0.269 0.160 0.737
Br 0.365 0.799 0.251
Br 0.661 0.985 0.845
Br 0.367 0.141 0.050
Br 0.385 0.252 0.498
Br 0.775 0.983 0.397
Br 0.995 0.344 0.921
Br 0.827 0.506 0.370
Br 0.508 0.473 0.852
Br 0.052 0.485 0.142
Br 0.682 0.641 0.609
Br 0.578 0.642 0.055
Br 0.859 0.115 0.601
Br 0.195 0.760 0.497
Br 0.158 0.833 0.949
Br 0.908 0.947 0.176
Br 0.073 0.705 0.728
Li 0.707 0.609 0.221
Pb 0.871 0.331 0.756
Energy 27.80 meV per atom.

O9: a 6.980, b 7.391, c 16.388, α 81.8, β 78.4, γ 90.4
Pb 0.425 0.957 0.581
Pb 0.805 0.008 0.014
Al 0.595 0.275 0.374
Al 0.921 0.774 0.602
Sc 0.369 0.175 0.882
Sc 0.254 0.782 0.116
Br 0.497 0.297 0.249
Br 0.263 0.161 0.736
Br 0.378 0.792 0.250
Br 0.697 0.999 0.843
Br 0.398 0.147 0.048
Br 0.334 0.310 0.486
Br 0.688 0.975 0.410
Br 0.043 0.353 0.924
Br 0.834 0.490 0.368
Br 0.568 0.475 0.840
Br 0.061 0.484 0.139
Br 0.652 0.593 0.602
Br 0.596 0.648 0.050
Br 0.826 0.074 0.613
Br 0.156 0.790 0.480
Br 0.182 0.838 0.947
Br 0.927 0.944 0.178
Br 0.075 0.668 0.712
Li 0.715 0.616 0.205
Li 0.896 0.316 0.796
Energy 30.50 meV per atom.

O10: a 6.877, b 7.452, c 16.269, α 83.6, β 78.3, γ 88.2
Pb 0.456 0.958 0.570
Li 0.771 0.965 0.012
Al 0.645 0.272 0.374
Al 0.959 0.774 0.603
Sc 0.329 0.147 0.900
Sc 0.228 0.802 0.114
Br 0.516 0.338 0.257
Br 0.288 0.151 0.736
Br 0.342 0.830 0.250
Br 0.675 0.973 0.849
Br 0.408 0.142 0.049
Br 0.383 0.314 0.493
Br 0.709 0.959 0.400
Br 0.977 0.315 0.937
Br 0.908 0.436 0.386
Br 0.490 0.468 0.855
Br 0.049 0.505 0.143
Br 0.692 0.591 0.610
Br 0.578 0.663 0.047
Br 0.855 0.077 0.607
Br 0.184 0.779 0.478
Br 0.147 0.836 0.945
Br 0.890 0.982 0.152
Br 0.117 0.687 0.714
Li 0.696 0.666 0.187
Pb 0.862 0.311 0.779
Energy 32.03 meV per atom.

## Every temperature

Canonical Monte Carlo (mchammer), cooling 16 boxes of 12×12×4 cells with 2304 shared sites, for about 70 kept sweeps at each temperature. Energies are from the lowest ordering in DFT, and ± is the standard error over the boxes. Vibrations are left out. The random limit has 22.36 meV per atom (± 0.58 over refits, for its height over the lowest ordering's fitted energy), and an entropy of 0.1066 k per atom, from which the rest is integrated. Its error grows on cooling, and can take it below zero
| T (K) | Energy (meV/atom) | Heat capacity (k per shared site) | Entropy (k/atom) | Free energy (meV/atom) |
| --- | --- | --- | --- | --- |
| 40000 | 21.61 ± 0.02 | 0.001 ± 0.000 | 0.1065 | −345.59 |
| 16000 | 20.54 ± 0.01 | 0.008 ± 0.000 | 0.1060 | −125.59 |
| 9000 | 19.19 ± 0.02 | 0.027 ± 0.002 | 0.1046 | −61.95 |
| 6000 | 17.51 ± 0.02 | 0.066 ± 0.006 | 0.1019 | −35.19 |
| 4000 | 14.81 ± 0.03 | 0.142 ± 0.010 | 0.0954 | −18.07 |
| 3000 | 12.16 ± 0.02 | 0.239 ± 0.013 | 0.0864 | −10.18 |
| 2400 | 9.76 ± 0.02 | 0.355 ± 0.028 | 0.0760 | −5.95 |
| 2178 | 8.63 ± 0.02 | 0.366 ± 0.011 | 0.0703 | −4.55 |
| 2094 | 8.18 ± 0.01 | 0.435 ± 0.026 | 0.0678 | −4.05 |
| 2000 | 7.67 ± 0.01 | 0.399 ± 0.019 | 0.0649 | −3.51 |
| 1927 | 7.27 ± 0.01 | 0.431 ± 0.017 | 0.0626 | −3.11 |
| 1843 | 6.78 ± 0.01 | 0.436 ± 0.016 | 0.0595 | −2.67 |
| 1759 | 6.26 ± 0.01 | 0.415 ± 0.011 | 0.0562 | −2.25 |
| 1700 | 5.91 ± 0.01 | 0.461 ± 0.017 | 0.0538 | −1.97 |
| 1592 | 5.27 ± 0.01 | 0.450 ± 0.012 | 0.0493 | −1.49 |
| 1508 | 4.75 ± 0.01 | 0.464 ± 0.020 | 0.0454 | −1.15 |
| 1450 | 4.42 ± 0.01 | 0.456 ± 0.019 | 0.0428 | −0.93 |
| 1340 | 3.75 ± 0.01 | 0.393 ± 0.017 | 0.0372 | −0.55 |
| 1200 | 2.98 ± 0.01 | 0.384 ± 0.032 | 0.0302 | −0.14 |
| 1050 | 2.22 ± 0.02 | 0.275 ± 0.024 | 0.0223 | 0.20 |
| 900 | 1.66 ± 0.02 | 0.231 ± 0.035 | 0.0156 | 0.45 |
| 780 | 1.26 ± 0.02 | 0.136 ± 0.024 | 0.0101 | 0.59 |
| 680 | 1.02 ± 0.01 | 0.087 ± 0.020 | 0.0062 | 0.66 |
| 600 | 0.90 ± 0.01 | 0.040 ± 0.008 | 0.0041 | 0.69 |
| 520 | 0.82 ± 0.01 | 0.030 ± 0.007 | 0.0024 | 0.72 |
| 450 | 0.79 ± 0.01 | 0.005 ± 0.002 | 0.0015 | 0.73 |
| 390 | 0.76 ± 0.01 | 0.016 ± 0.005 | 0.0009 | 0.73 |
| 340 | 0.74 ± 0.01 | 0.004 ± 0.003 | 0.0003 | 0.74 |
| 300 | 0.74 ± 0.01 | 0.006 ± 0.004 | 0.0000 | 0.74 |
| 260 | 0.73 ± 0.00 | 0.008 ± 0.004 | −0.0005 | 0.74 |
| 225 | 0.72 ± 0.00 | 0.005 ± 0.004 | −0.0008 | 0.73 |
| 195 | 0.71 ± 0.00 | 0.004 ± 0.003 | −0.0012 | 0.73 |
| 170 | 0.71 ± 0.00 | 0.008 ± 0.006 | −0.0015 | 0.73 |
| 145 | 0.71 ± 0.00 | 0.000 ± 0.000 | −0.0016 | 0.73 |
| 125 | 0.70 ± 0.00 | 0.008 ± 0.008 | −0.0017 | 0.72 |
| 105 | 0.70 ± 0.00 | 0.000 ± 0.000 | −0.0018 | 0.72 |
| 90 | 0.70 ± 0.00 | 0.000 ± 0.000 | −0.0018 | 0.72 |
| 75 | 0.70 ± 0.00 | 0.000 ± 0.000 | −0.0018 | 0.72 |
| 62 | 0.70 ± 0.00 | 0.000 ± 0.000 | −0.0018 | 0.71 |
| 50 | 0.70 ± 0.00 | 0.000 ± 0.000 | −0.0018 | 0.71 |
| 40 | 0.70 ± 0.00 | 0.000 ± 0.000 | −0.0018 | 0.71 |

Order of Li/Pb in those boxes. α is the Warren–Cowley parameter of a shell, with its number of neighbours: negative where unlike neighbours are commoner than by chance. The strongest wave's share of the occupations' variance, and the correlation beyond a quarter of the box along each axis (a root mean square), are near 0 without long-range order. Both leave out the order that comes from each element's preference for kinds of site, which the next table has, so they are also 0 in a crystal that is fully ordered in that way
| T (K) | α at 3.97 Å (0.5) | α at 3.98 Å (0.5) | α at 5.88 Å (0.5) | α at 6.03 Å (0.5) | α at 6.05 Å (0.5) | Strongest wave | Far along a | Far along b | Far along c |
| --- | --- | --- | --- | --- | --- | --- | --- | --- | --- |
| 40000 | −0.011 | −0.023 | −0.001 | 0.002 | −0.012 | 0.011 | 0.02 | 0.02 | 0.02 |
| 16000 | −0.018 | −0.047 | −0.018 | −0.012 | −0.018 | 0.010 | 0.02 | 0.02 | 0.02 |
| 9000 | −0.048 | −0.085 | −0.029 | −0.025 | −0.036 | 0.010 | 0.02 | 0.02 | 0.02 |
| 6000 | −0.083 | −0.161 | −0.055 | −0.069 | −0.051 | 0.010 | 0.02 | 0.02 | 0.02 |
| 4000 | −0.137 | −0.289 | −0.083 | −0.155 | −0.104 | 0.010 | 0.02 | 0.02 | 0.02 |
| 3000 | −0.221 | −0.438 | −0.144 | −0.253 | −0.168 | 0.009 | 0.02 | 0.02 | 0.02 |
| 2400 | −0.315 | −0.576 | −0.218 | −0.365 | −0.238 | 0.007 | 0.02 | 0.01 | 0.01 |
| 2178 | −0.368 | −0.647 | −0.265 | −0.423 | −0.280 | 0.007 | 0.01 | 0.01 | 0.01 |
| 2094 | −0.394 | −0.674 | −0.285 | −0.449 | −0.306 | 0.007 | 0.01 | 0.01 | 0.01 |
| 2000 | −0.426 | −0.705 | −0.314 | −0.478 | −0.327 | 0.006 | 0.01 | 0.01 | 0.01 |
| 1927 | −0.447 | −0.726 | −0.336 | −0.501 | −0.349 | 0.006 | 0.01 | 0.01 | 0.01 |
| 1843 | −0.477 | −0.758 | −0.359 | −0.532 | −0.376 | 0.006 | 0.01 | 0.01 | 0.01 |
| 1759 | −0.511 | −0.786 | −0.390 | −0.561 | −0.404 | 0.005 | 0.01 | 0.01 | 0.01 |
| 1700 | −0.535 | −0.807 | −0.413 | −0.584 | −0.428 | 0.005 | 0.01 | 0.01 | 0.01 |
| 1592 | −0.581 | −0.840 | −0.456 | −0.625 | −0.470 | 0.005 | 0.01 | 0.01 | 0.01 |
| 1508 | −0.620 | −0.868 | −0.497 | −0.661 | −0.511 | 0.004 | 0.01 | 0.01 | 0.01 |
| 1450 | −0.647 | −0.886 | −0.522 | −0.684 | −0.536 | 0.004 | 0.01 | 0.01 | 0.01 |
| 1340 | −0.704 | −0.917 | −0.584 | −0.733 | −0.595 | 0.004 | 0.01 | 0.01 | 0.01 |
| 1200 | −0.772 | −0.949 | −0.664 | −0.793 | −0.672 | 0.003 | 0.01 | 0.01 | 0.01 |
| 1050 | −0.845 | −0.974 | −0.756 | −0.857 | −0.762 | 0.002 | 0.00 | 0.00 | 0.00 |
| 900 | −0.901 | −0.990 | −0.833 | −0.906 | −0.837 | 0.001 | 0.00 | 0.00 | 0.00 |
| 780 | −0.942 | −0.996 | −0.897 | −0.944 | −0.899 | 0.001 | 0.00 | 0.00 | 0.00 |
| 680 | −0.966 | −0.998 | −0.938 | −0.967 | −0.940 | 0.000 | 0.00 | 0.00 | 0.00 |
| 600 | −0.979 | −1.000 | −0.961 | −0.979 | −0.960 | 0.000 | 0.00 | 0.00 | 0.00 |
| 520 | −0.987 | −1.000 | −0.976 | −0.987 | −0.976 | 0.000 | 0.00 | 0.00 | 0.00 |
| 450 | −0.991 | −1.000 | −0.983 | −0.991 | −0.983 | 0.000 | 0.00 | 0.00 | 0.00 |
| 390 | −0.994 | −1.000 | −0.988 | −0.994 | −0.988 | 0.000 | 0.00 | 0.00 | 0.00 |
| 340 | −0.996 | −1.000 | −0.992 | −0.996 | −0.992 | 0.000 | 0.00 | 0.00 | 0.00 |
| 300 | −0.996 | −1.000 | −0.993 | −0.996 | −0.993 | 0.000 | 0.00 | 0.00 | 0.00 |
| 260 | −0.998 | −1.000 | −0.995 | −0.998 | −0.995 | 0.000 | 0.00 | 0.00 | 0.00 |
| 225 | −0.998 | −1.000 | −0.996 | −0.998 | −0.996 | 0.000 | 0.00 | 0.00 | 0.00 |
| 195 | −0.999 | −1.000 | −0.998 | −0.999 | −0.998 | 0.000 | 0.00 | 0.00 | 0.00 |
| 170 | −0.999 | −1.000 | −0.999 | −0.999 | −0.999 | 0.000 | 0.00 | 0.00 | 0.00 |
| 145 | −1.000 | −1.000 | −0.999 | −1.000 | −0.999 | 0.000 | 0.00 | 0.00 | 0.00 |
| 125 | −1.000 | −1.000 | −1.000 | −1.000 | −1.000 | 0.000 | 0.00 | 0.00 | 0.00 |
| 105 | −1.000 | −1.000 | −1.000 | −1.000 | −1.000 | 0.000 | 0.00 | 0.00 | 0.00 |
| 90 | −1.000 | −1.000 | −1.000 | −1.000 | −1.000 | 0.000 | 0.00 | 0.00 | 0.00 |
| 75 | −1.000 | −1.000 | −1.000 | −1.000 | −1.000 | 0.000 | 0.00 | 0.00 | 0.00 |
| 62 | −1.000 | −1.000 | −1.000 | −1.000 | −1.000 | 0.000 | 0.00 | 0.00 | 0.00 |
| 50 | −1.000 | −1.000 | −1.000 | −1.000 | −1.000 | 0.000 | 0.00 | 0.00 | 0.00 |
| 40 | −1.000 | −1.000 | −1.000 | −1.000 | −1.000 | 0.000 | 0.00 | 0.00 | 0.00 |

The three sizes side by side, as 6×6×2 / 6×6×4 / 12×12×4 cells, with about 2667 / 632 / 70 kept sweeps at each temperature. A larger box whose energy stays above a smaller one's may have fallen out of equilibrium, and its entropy is then too high
| T (K) | Energy (meV/atom) | Heat capacity (k per shared site) | Strongest wave of Li/Pb |
| --- | --- | --- | --- |
| 40000 | 21.58 / 21.60 / 21.61 | 0.00 / 0.00 / 0.00 | 0.06 / 0.04 / 0.01 |
| 16000 | 20.51 / 20.54 / 20.54 | 0.01 / 0.01 / 0.01 | 0.06 / 0.04 / 0.01 |
| 9000 | 19.12 / 19.15 / 19.19 | 0.03 / 0.03 / 0.03 | 0.06 / 0.03 / 0.01 |
| 6000 | 17.42 / 17.44 / 17.51 | 0.07 / 0.07 / 0.07 | 0.06 / 0.03 / 0.01 |
| 4000 | 14.79 / 14.80 / 14.81 | 0.15 / 0.15 / 0.14 | 0.06 / 0.03 / 0.01 |
| 3000 | 12.16 / 12.18 / 12.16 | 0.26 / 0.27 / 0.24 | 0.05 / 0.03 / 0.01 |
| 2400 | 9.72 / 9.74 / 9.76 | 0.36 / 0.35 / 0.35 | 0.04 / 0.02 / 0.01 |
| 2178 | 8.60 / 8.64 / 8.63 | 0.40 / 0.39 / 0.37 | 0.04 / 0.02 / 0.01 |
| 2094 | 8.14 / 8.19 / 8.18 | 0.41 / 0.41 / 0.43 | 0.04 / 0.02 / 0.01 |
| 2000 | 7.66 / 7.66 / 7.67 | 0.43 / 0.41 / 0.40 | 0.04 / 0.02 / 0.01 |
| 1927 | 7.22 / 7.24 / 7.27 | 0.43 / 0.45 / 0.43 | 0.04 / 0.02 / 0.01 |
| 1843 | 6.74 / 6.77 / 6.78 | 0.45 / 0.44 / 0.44 | 0.03 / 0.02 / 0.01 |
| 1759 | 6.23 / 6.25 / 6.26 | 0.47 / 0.45 / 0.42 | 0.03 / 0.02 / 0.01 |
| 1700 | 5.88 / 5.91 / 5.91 | 0.45 / 0.46 / 0.46 | 0.03 / 0.02 / 0.01 |
| 1592 | 5.20 / 5.22 / 5.27 | 0.45 / 0.47 / 0.45 | 0.03 / 0.02 / 0.00 |
| 1508 | 4.70 / 4.73 / 4.75 | 0.46 / 0.45 / 0.46 | 0.02 / 0.01 / 0.00 |
| 1450 | 4.37 / 4.38 / 4.42 | 0.46 / 0.46 / 0.46 | 0.02 / 0.01 / 0.00 |
| 1340 | 3.68 / 3.73 / 3.75 | 0.44 / 0.43 / 0.39 | 0.02 / 0.01 / 0.00 |
| 1200 | 2.93 / 2.95 / 2.98 | 0.42 / 0.43 / 0.38 | 0.02 / 0.01 / 0.00 |
| 1050 | 2.18 / 2.21 / 2.22 | 0.34 / 0.36 / 0.28 | 0.01 / 0.01 / 0.00 |
| 900 | 1.56 / 1.58 / 1.66 | 0.28 / 0.28 / 0.23 | 0.01 / 0.00 / 0.00 |
| 780 | 1.17 / 1.20 / 1.26 | 0.23 / 0.23 / 0.14 | 0.00 / 0.00 / 0.00 |
| 680 | 0.91 / 0.95 / 1.02 | 0.14 / 0.13 / 0.09 | 0.00 / 0.00 / 0.00 |
| 600 | 0.79 / 0.84 / 0.90 | 0.10 / 0.08 / 0.04 | 0.00 / 0.00 / 0.00 |
| 520 | 0.72 / 0.75 / 0.82 | 0.03 / 0.04 / 0.03 | 0.00 / 0.00 / 0.00 |
| 450 | 0.71 / 0.71 / 0.79 | 0.01 / 0.01 / 0.00 | 0.00 / 0.00 / 0.00 |
| 390 | 0.70 / 0.70 / 0.76 | 0.00 / 0.00 / 0.02 | 0.00 / 0.00 / 0.00 |
| 340 | 0.70 / 0.70 / 0.74 | 0.00 / 0.00 / 0.00 | 0.00 / 0.00 / 0.00 |
| 300 | 0.70 / 0.70 / 0.74 | 0.00 / 0.00 / 0.01 | 0.00 / 0.00 / 0.00 |
| 260 | 0.70 / 0.70 / 0.73 | 0.00 / 0.00 / 0.01 | 0.00 / 0.00 / 0.00 |
| 225 | 0.70 / 0.70 / 0.72 | 0.00 / 0.00 / 0.01 | 0.00 / 0.00 / 0.00 |
| 195 | 0.70 / 0.70 / 0.71 | 0.00 / 0.00 / 0.00 | 0.00 / 0.00 / 0.00 |
| 170 | 0.70 / 0.70 / 0.71 | 0.00 / 0.00 / 0.01 | 0.00 / 0.00 / 0.00 |
| 145 | 0.70 / 0.70 / 0.71 | 0.00 / 0.00 / 0.00 | 0.00 / 0.00 / 0.00 |
| 125 | 0.70 / 0.70 / 0.70 | 0.00 / 0.00 / 0.01 | 0.00 / 0.00 / 0.00 |
| 105 | 0.70 / 0.70 / 0.70 | 0.00 / 0.00 / 0.00 | 0.00 / 0.00 / 0.00 |
| 90 | 0.70 / 0.70 / 0.70 | 0.00 / 0.00 / 0.00 | 0.00 / 0.00 / 0.00 |
| 75 | 0.70 / 0.70 / 0.70 | 0.00 / 0.00 / 0.00 | 0.00 / 0.00 / 0.00 |
| 62 | 0.70 / 0.70 / 0.70 | 0.00 / 0.00 / 0.00 | 0.00 / 0.00 / 0.00 |
| 50 | 0.70 / 0.70 / 0.70 | 0.00 / 0.00 / 0.00 | 0.00 / 0.00 / 0.00 |
| 40 | 0.70 / 0.70 / 0.70 | 0.00 / 0.00 / 0.00 | 0.00 / 0.00 / 0.00 |
